# Phonons of HgO in DFT: Mn2NiHgO6

Calculated with VASP (r²SCAN+rVV10) and phonopy.

## The displacements

| Run | Atom | Displacement (Å) | Energy above the undisplaced cell (meV) | Restoring force over displacement (eV/Å²) | Electronic steps |
| --- | --- | --- | --- | --- | --- |
| 1 | O 1 | 0.0103 −0.0171 0.0000 | 1.28 | 6.338 | 10 |
| 2 | O 1 | −0.0106 0.0000 −0.0169 | 3.55 | 13.056 | 10 |
| 3 | Hg 49 | 0.0103 −0.0171 0.0000 | 1.89 | 8.819 | 10 |
| 4 | Hg 49 | −0.0106 0.0000 −0.0169 | 5.36 | 26.825 | 10 |
| 5 | O 1 | −0.0103 0.0171 0.0000 | 1.42 | 6.358 | 10 |
| 6 | O 1 | 0.0106 0.0000 0.0169 | 1.46 | 12.020 | 10 |
| 7 | Hg 49 | −0.0103 0.0171 0.0000 | 1.79 | 8.835 | 10 |
| 8 | Hg 49 | 0.0106 0.0000 0.0169 | 5.35 | 26.859 | 10 |

## The run that the report quotes

```
DAV:   4    -0.265705114601E+04    0.68497E-03   -0.15569E-02  2152   0.471E-01    0.374E-01
DAV:   5    -0.265705077195E+04    0.37406E-03   -0.27169E-03  1976   0.247E-01    0.178E-01
DAV:   6    -0.265705089433E+04   -0.12239E-03   -0.66203E-04  2064   0.631E-02    0.641E-02
DAV:   7    -0.265705089711E+04   -0.27738E-05   -0.80706E-05  1936   0.408E-02    0.272E-02
DAV:   8    -0.265705091424E+04   -0.17137E-04   -0.16546E-05  1272   0.118E-02    0.821E-03
DAV:   9    -0.265705092253E+04   -0.82861E-05   -0.26464E-06   904   0.740E-03    0.316E-03
DAV:  10    -0.265705092241E+04    0.11985E-06   -0.13962E-06   856   0.427E-03
   1 F= -.26570509E+04 E0= -.26570509E+04  d E =-.298009E-39
```

```
  FREE ENERGIE OF THE ION-ELECTRON SYSTEM (eV)
  ---------------------------------------------------
  free  energy   TOTEN  =     -2657.05092241 eV

  energy  without entropy=    -2657.05092241  energy(sigma->0) =    -2657.05092241
 POSITION                                       TOTAL-FORCE (eV/Angst)
 -----------------------------------------------------------------------------------
      4.22734     -4.12284    -13.78162         0.010786     -0.000155      0.056243
      4.22734     -4.12284    -17.30217         0.007489     -0.000929      0.052394
     -2.41644     -4.12284    -10.26108         0.005460     -0.000077      0.053234
      4.22734     -4.12284     -3.21999         0.005318      0.000225      0.053779
      4.22734     -4.12284     -6.74053         0.006548      0.000132      0.052646
      4.22734     -4.12284    -10.26108         0.010348      0.002224      0.051709
      4.22734     -9.61996    -13.78162         0.005318     -0.000225      0.053779
      4.22734     -9.61996    -17.30217         0.006548     -0.000132      0.052646
     10.87112     -9.61996    -10.26108         0.010348     -0.002224      0.051709
      4.22734     -9.61996     -3.21999         0.010786      0.000155      0.056243
      4.22734     -9.61996     -6.74053         0.007489      0.000929      0.052394
      4.22734     -9.61996    -10.26108         0.005460      0.000077      0.053234
      2.41644     -1.37428    -10.86219        -0.004065      0.000000     -0.051089
      2.41644     -1.37428    -14.38274         0.180629      0.000000      0.099604
      2.41644     -1.37428    -17.90328        -0.007984      0.000000     -0.056504
     -4.22734     -1.37428    -10.86219        -0.011055      0.000000     -0.055458
      2.41644     -1.37428     -3.82110        -0.014531      0.000000     -0.050016
      2.41644     -1.37428     -7.34165        -0.005958      0.000000     -0.053702
      2.41644     -6.87140    -10.86219        -0.006775     -0.000083     -0.053428
      2.41644     -6.87140    -14.38274        -0.007260     -0.001690     -0.052679
      2.41644     -6.87140    -17.90328        -0.006928     -0.000359     -0.053956
      9.06022     -6.87140    -10.86219        -0.006775      0.000083     -0.053428
      2.41644     -6.87140     -3.82110        -0.007260      0.001690     -0.052679
      2.41644     -6.87140     -7.34165        -0.006928      0.000359     -0.053956
      5.73833     -1.37428    -12.02135         0.203546      0.000000      0.223033
     -0.90545     -1.37428     -4.98026        -0.002997      0.000000      0.055315
     -0.90545     -1.37428     -8.50080        -0.006206      0.000000      0.053017
     -0.90545     -1.37428    -12.02135        -0.013902      0.000000      0.056759
     -0.90545     -1.37428    -15.54189        -0.011057      0.000000      0.051567
      5.73833     -1.37428     -8.50080        -0.008033      0.000000      0.050450
      5.73833     -6.87140    -12.02135        -0.006614      0.001560      0.054227
      5.73833     -6.87140    -15.54189        -0.007010      0.000253      0.053386
     -0.90545     -6.87140     -8.50080        -0.007008     -0.000341      0.052883
     -0.90545     -6.87140    -12.02135        -0.006614     -0.001560      0.054227
      5.73833     -6.87140     -4.98026        -0.007010     -0.000253      0.053386
      5.73833     -6.87140     -8.50080        -0.007008      0.000341      0.052883
      0.90545     -4.12284    -12.62247         0.006982     -0.003399     -0.050684
      0.90545     -4.12284    -16.14301         0.004175     -0.001664     -0.055381
      7.54923     -4.12284     -9.10192         0.006055      0.000516     -0.054813
      7.54923     -4.12284    -12.62247         0.003272      0.004736     -0.052948
      0.90545     -4.12284     -5.58138         0.007981     -0.000029     -0.053320
      0.90545     -4.12284     -9.10192         0.007748      0.000116     -0.053679
      0.90545     -9.61996    -12.62247         0.003272     -0.004736     -0.052948
      7.54923     -9.61996     -5.58138         0.007981      0.000029     -0.053320
      7.54923     -9.61996     -9.10192         0.007748     -0.000116     -0.053679
      7.54923     -9.61996    -12.62247         0.006982      0.003399     -0.050684
      7.54923     -9.61996    -16.14301         0.004175      0.001664     -0.055381
      0.90545     -9.61996     -9.10192         0.006055     -0.000516     -0.054813
      4.09485     -1.37428    -13.18947        -0.451585      0.000000     -0.350258
     -2.55958     -1.37428     -6.16531        -0.007628      0.000000      0.019464
     -2.55958     -1.37428     -9.68586        -0.003553      0.000000      0.004990
     -2.55958     -1.37428    -13.20640         0.000726      0.000000      0.007441
      4.08420     -1.37428     -6.16531        -0.003922      0.000000      0.005141
      4.08420     -1.37428     -9.68586        -0.008098      0.000000      0.020205
      4.08420     -6.87140    -13.20640        -0.005693      0.000717      0.003312
      4.08420     -6.87140    -16.72695        -0.005416      0.000586      0.004610
      4.08420     -6.87140    -20.24749        -0.005420      0.000813      0.004521
      4.08420     -6.87140     -2.64477        -0.005693     -0.000717      0.003312
      4.08420     -6.87140     -6.16531        -0.005416     -0.000586      0.004610
      4.08420     -6.87140     -9.68586        -0.005420     -0.000813      0.004521
      2.55958     -4.12284    -11.43741         0.000721     -0.001575     -0.007307
      2.55958     -4.12284    -14.95796         0.008238      0.014486      0.000589
      2.55958     -4.12284    -18.47850         0.006243      0.000498     -0.002603
      2.55958     -4.12284     -0.87578         0.008132     -0.000324     -0.002335
      2.55958     -4.12284     -4.39632         0.006098     -0.001285     -0.004802
      2.55958     -4.12284     -7.91687         0.004940     -0.000386     -0.003501
      2.55958     -9.61996    -11.43741         0.008132      0.000324     -0.002335
      2.55958     -9.61996    -14.95796         0.006098      0.001285     -0.004802
      9.20336     -9.61996     -7.91687         0.004940      0.000386     -0.003501
      9.20336     -9.61996    -11.43741         0.000721      0.001575     -0.007307
      9.20336     -9.61996    -14.95796         0.008238     -0.014486      0.000589
      2.55958     -9.61996     -7.91687         0.006243     -0.000498     -0.002603
      0.76231     -1.37428    -13.19769         0.020602      0.000000     -0.020063
      0.76231     -1.37428    -16.71823        -0.001477      0.000000      0.000787
      0.76231     -1.37428    -20.23878        -0.001632      0.000000      0.000829
      0.76231     -1.37428     -2.63605         0.022938      0.000000     -0.018882
      0.76231     -1.37428     -6.15660        -0.009274      0.000000     -0.004116
      0.76231     -1.37428     -9.67714        -0.009062      0.000000     -0.003909
      0.76231     -6.87140    -13.19769        -0.005225      0.001526     -0.004809
      7.40609     -6.87140     -6.15660        -0.005569      0.000757     -0.003631
      7.40609     -6.87140     -9.67714        -0.005563     -0.000424     -0.003607
      7.40609     -6.87140    -13.19769        -0.005225     -0.001526     -0.004809
      0.76231     -6.87140     -6.15660        -0.005569     -0.000757     -0.003631
      0.76231     -6.87140     -9.67714        -0.005563      0.000424     -0.003607
      5.88147     -4.12284    -11.44613         0.007508     -0.012003      0.007280
      5.88147     -4.12284    -14.96667         0.001664      0.001070      0.003729
     -0.76231     -4.12284     -7.92558         0.004775      0.000223      0.004663
     -0.76231     -4.12284    -11.44613         0.006963      0.000876      0.002970
     -0.76231     -4.12284    -14.96667         0.007816      0.000875      0.003519
      5.88147     -4.12284     -7.92558         0.006009     -0.000544      0.005488
      5.88147     -9.61996    -11.44613         0.006963     -0.000876      0.002970
      5.88147     -9.61996    -14.96667         0.007816     -0.000875      0.003519
      5.88147     -9.61996    -18.48722         0.006009      0.000544      0.005488
      5.88147     -9.61996     -0.88449         0.007508      0.012003      0.007280
      5.88147     -9.61996     -4.40504         0.001664     -0.001070      0.003729
      5.88147     -9.61996     -7.92558         0.004775     -0.000223      0.004663
 -----------------------------------------------------------------------------------
    total drift:                               -0.000192     -0.000032     -0.000395
```

## Frequencies at the wave vectors that the supercell holds, in THz

(−0.333, 0.000, 0.000): 0.68 0.91 1.05 1.84 2.05 2.06 2.08 2.19 2.45 2.46 3.42 3.43 4.23 4.32 6.09 7.25 11.91 12.30 14.98 15.51 15.70 15.80 17.67 17.71

(0.000, 0.500, 0.000): 0.82 0.82 0.83 0.83 1.81 1.81 1.92 1.92 2.10 2.10 4.04 4.04 4.46 4.46 8.16 8.16 10.98 10.98 14.51 14.51 16.72 16.72 17.44 17.44

(−0.333, 0.500, 0.000): 0.88 0.88 1.38 1.38 2.05 2.05 2.42 2.42 2.48 2.48 4.26 4.26 4.46 4.46 7.01 7.01 12.14 12.14 15.10 15.10 15.66 15.66 17.69 17.69

(0.167, 0.250, 0.500): 1.10 1.10 1.33 1.33 1.71 1.71 2.12 2.12 2.81 2.81 2.93 2.93 5.15 5.15 6.36 6.36 12.75 12.75 13.24 13.24 17.24 17.24 17.80 17.80

(0.500, −0.250, 0.500): 1.39 1.39 1.65 1.65 2.28 2.28 2.41 2.41 2.66 2.66 2.69 2.69 5.11 5.11 6.19 6.19 13.52 13.52 13.94 13.94 16.54 16.54 16.88 16.88
